# A swap for S2: Mn2NiHgO6

Its self-consistent runs, the preliminary ones and those for corrections included. Energies and band edges depend on the cutoff and k-points, and different programs and functionals share no zero. A gap that is reported also takes in k-points off these meshes
| Program | Functional | Cutoff (eV) | Cell | Å³/atom | k-points | Energy (eV) | Band edges on its mesh (eV) | Pressure (GPa) | Largest force (eV/Å) |
| --- | --- | --- | --- | --- | --- | --- | --- | --- | --- |
| Our DFT code | r2scan+rvv10 (spin) | 500 | Hg4Ni4Mn8O24 | 10.502 | 5 | −123539.48475 | 11.0214 12.6601 | −2.054 | 0.4837 |
| Our DFT code | r2scan+rvv10 (spin) | 500 | Hg4Ni4Mn8O24 | 10.407 | 5 | −123539.57820 | 11.2398 12.8561 | −0.003 | 0.0039 |
| Our DFT code | r2scan+rvv10 (spin) | 500 | Hg4Ni4Mn8O24 | 10.407 | 21 | −123539.57873 | 11.2387 12.8297 | −0.003 | 0.0039 |
| Our DFT code | r2scan+rvv10 (spin) | 500 | Hg12Mn24Ni12O72 | 10.407 | 5 | −370617.11748 | 11.7908 12.4390 | 0.186 | 0.0199 |
| Our DFT code | r2scan+rvv10 (spin) | 500 | Hg12Mn24Ni12O72 | 10.407 | 5 | −370617.01122 | 11.8908 12.3874 | 0.277 | 0.1542 |
| Our DFT code | r2scan+rvv10 (spin) | 500 | Hg12Mn24Ni12O72 | 10.407 | 5 | −370617.02340 | 11.8298 12.4263 | 0.196 | 0.2516 |
| Our DFT code | r2scan+rvv10 (spin) | 500 | Hg12Ni12Mn24O72 | 10.407 | 5 | −370617.17667 |  | 0.335 | 0.0179 |
| Our DFT code | r2scan+rvv10 (spin) | 500 | Hg12Ni12Mn24O72 | 10.407 | 5 | −370617.12400 |  | 0.382 | 0.2853 |
| Our DFT code | r2scan+rvv10 (spin) | 500 | Hg12Ni12Mn24O72 | 10.407 | 5 | −370617.19424 | 11.7951 12.3440 | 0.199 | 0.3234 |
| Our DFT code | r2scan+rvv10 (spin) | 500 | Hg12Ni12Mn24O72 | 10.407 | 5 | −370617.21291 | 11.7344 12.3407 | 0.199 | 0.0093 |
| Our DFT code | r2scan+rvv10 (spin) | 500 | Hg4Ni4Mn8O24 | 10.407 | 14 | −123539.57840 | 11.2407 12.8348 | −0.003 | 0.0039 |
| Our DFT code | r2scan+rvv10 (spin) | 500 | Hg4Ni4Mn8O24 | 10.407 | 21 | −123539.57873 | 11.2387 12.8297 |  |  |
| Our DFT code | r2scan+rvv10 (spin) | 500 | Hg12Ni12Mn24O72 | 10.407 | 5 | −370617.16674 | 11.9560 12.3908 | 0.382 | 0.0159 |
| Our DFT code | r2scan+rvv10 (spin) | 500 | Hg12Ni12Mn24O72 | 10.407 | 5 | −370617.13946 | 11.9666 12.3776 | 0.424 | 0.3060 |
| Our DFT code | r2scan+rvv10 (spin) | 500 | Hg12Ni12Mn24O72 | 10.407 | 5 | −370617.23579 | 11.7908 12.3732 | 0.230 | 0.3638 |
| Our DFT code | r2scan+rvv10 (spin) | 500 | Hg12Ni12Mn24O72 | 10.407 | 5 | −370617.25759 | 11.7282 12.3858 | 0.225 | 0.0159 |
| Our DFT code | r2scan+rvv10 (spin) | 500 | Hg4Ni4Mn8O24 | 10.407 | 25 | −123539.57879 | 11.2355 12.8198 | −0.003 | 0.0039 |
| Our DFT code | r2scan+rvv10 (spin) | 500 | Hg12Ni12Mn24O72 | 10.407 | 9 | −370617.25884 | 11.7317 12.3800 | 0.226 | 0.0160 |
| Our DFT code | r2scan+rvv10 (spin) | 500 | Hg12Ni12Mn24O72 | 10.407 | 9 | −370617.21400 | 11.7344 12.3331 | 0.200 | 0.0094 |
| Our DFT code | r2scan+rvv10 (spin) | 500 | Hg12Mn24Ni12O72 | 10.407 | 9 | −370617.11847 | 11.7941 12.4372 | 0.187 | 0.0197 |
| Our DFT code | r2scan+rvv10 (spin) | 500 | Hg12Ni12Mn24O72 | 10.407 | 5 | −370618.73494 | 11.2401 12.8355 | −0.010 | 0.0155 |
